# Inelastic neutron scattering: BeXe5Cl12, polymorph S17

The nominal charges in BeXe5Cl12 are Be +2, Xe +2 and Cl -1.

Inelastic neutron scattering of polymorph S17: peaks of a powder's coherent one-phonon spectrum at 20 K, from the learned potential's phonons, averaged over Q from 2 to 10 1/Å
A peak is a bin, 1.16 meV wide, that stands over three combined standard errors above the dip between it and any higher one. The search starts after the first bin that lies wholly above 0.1 THz, and at most the ten highest are listed. The spectrum is highest at 1.7 meV, with S = 2.0782 ±0.0189, but that bin doesn't pass this test, so the table omits it.
| Energy (meV) | THz | S (fm² per meV and atom) | Standard error of S over ten batches of directions |
| --- | --- | --- | --- |
| 6.4 | 1.55 | 1.3055 | ±0.0111 |
| 13.4 | 3.23 | 0.0762 | ±0.0043 |
| 16.8 | 4.07 | 0.0565 | ±0.0019 |
| 26.1 | 6.32 | 0.0443 | ±0.0013 |
| 41.2 | 9.97 | 0.0180 | ±0.0005 |
| 55.2 | 13.34 | 0.0452 | ±0.0013 |
| 63.3 | 15.31 | 0.0048 | ±0.0005 |
| 69.1 | 16.72 | 0.1069 | ±0.0026 |
| 76.1 | 18.40 | 0.0208 | ±0.0007 |
| 88.9 | 21.49 | 0.0108 | ±0.0004 |

Limits and warnings
The bars cover the sampling alone. Incoherent scattering, absorption, scattering by several phonons and the modes' widths are left out, as is which Q and E an instrument can reach.
For these phonons DFT's structure of S17 was relaxed afresh in the learned potential, which changed it by 3.1% in volume and up to 0.99 Å in an atom's place. The phonons are those of the result, which can differ from the search's structure too.
In S17 57% of the rms force at 100 K isn't harmonic, so its values at that temperature and above are rough.
No separate long-range electric term is added to the phonons, so the splitting of longitudinal from transverse optical modes is missing at Γ and rough near it.

Wall time and hardware
The phonons, the pair distributions and the neutron spectra together, in the learned potential, for S17 (36 atoms in the cell): 25 s on one H100 and 20 CPU cores, both shared with up to five other calculations.
